# A search for the first reaction for F1-1: Na3Hg2HN6O19

Its self-consistent runs, the preliminary ones and those for corrections included. Energies and band edges depend on the cutoff and k-points, and different programs and functionals share no zero
| Program | Functional | Cutoff (eV) | Cell | Å³/atom | k-points | Energy (eV) | Pressure (GPa) | Largest force (eV/Å) |
| --- | --- | --- | --- | --- | --- | --- | --- | --- |
| VASP | r2scan+rvv10 (spin) | 500 | Hg8N16O48 | 12.807 | 5 | −836.30479 |  | 0.3047 |
| VASP | r2scan+rvv10 | 600 | Hg8N16O48 | 12.171 | 3 | −836.84717 | −0.007 | 0.0285 |
| VASP | r2scan+rvv10 | 600 | Hg8N16O48 | 12.171 | 12 | −836.84722 | −0.130 | 0.0300 |
| VASP | r2scan+rvv10 (spin) | 500 | Na2N2O6 | 12.126 | 10 | −69.59140 |  | 0.1791 |
| VASP | r2scan+rvv10 | 600 | Na2N2O6 | 11.753 | 5 | −69.64188 | 0.066 | 0.0076 |
| VASP | r2scan+rvv10 | 600 | Na2N2O6 | 11.753 | 28 | −69.64215 | −0.051 | 0.0074 |
| VASP | r2scan+rvv10 (spin) | 500 | Hg4H4N4O16 | 12.460 | 8 | −351.86076 |  | 0.2317 |
| VASP | r2scan+rvv10 | 600 | Hg4H4N4O16 | 11.598 | 6 | −352.13452 | 0.015 | 0.0344 |
| VASP | r2scan+rvv10 | 600 | Hg4H4N4O16 | 11.598 | 26 | −352.13470 | −0.122 | 0.0335 |
| VASP | r2scan+rvv10 (spin) | 500 | Li1F3 | 11.121 | 16 | −18.66044 |  | 0.1410 |
| VASP | r2scan+rvv10 | 600 | Li1F3 | 10.552 | 10 | −18.66718 | −0.050 | 0.0017 |
| VASP | r2scan+rvv10 | 600 | Li1F3 | 10.552 | 58 | −18.66736 | −0.122 | 0.0028 |
| VASP | r2scan+rvv10 (spin) | 500 | Li4F3 | 9.620 | 14 | −43.44792 |  | 0.6226 |
| VASP | r2scan+rvv10 | 600 | Li4F3 | 9.490 | 20 | −43.52437 | −0.055 | 0.0113 |
| VASP | r2scan+rvv10 | 600 | Li4F3 | 9.490 | 88 | −43.51626 | −0.280 | 0.0110 |
| VASP | r2scan+rvv10 (spin) | 500 | Li1F1 | 8.176 | 20 | −13.27824 |  | 0.0000 |
| VASP | r2scan+rvv10 | 600 | Li1F1 | 7.865 | 16 | −13.28396 | 0.098 | 0.0000 |
| VASP | r2scan+rvv10 | 600 | Li1F1 | 7.865 | 56 | −13.28395 | −0.220 | 0.0000 |
| VASP | r2scan+rvv10 (spin) | 500 | Li2F2 | 9.887 | 21 | −26.37301 |  | 0.0096 |
| VASP | r2scan+rvv10 | 600 | Li2F2 | 9.807 | 15 | −26.37538 | 0.015 | 0.0049 |
| VASP | r2scan+rvv10 | 600 | Li2F2 | 9.807 | 56 | −26.37534 | −0.107 | 0.0024 |
| VASP | r2scan+rvv10 (spin) | 500 | Li1F1 | 8.054 | 20 | −12.66042 |  | 0.0000 |
| VASP | r2scan+rvv10 | 600 | Li1F1 | 7.894 | 19 | −12.66759 | 0.078 | 0.0000 |
| VASP | r2scan+rvv10 | 600 | Li1F1 | 7.894 | 60 | −12.66755 | 0.007 | 0.0000 |
| VASP | r2scan+rvv10 (spin) | 500 | Na1F6Li5 | 8.811 | 22 | −78.13148 |  | 0.0721 |
| VASP | r2scan+rvv10 | 600 | Na1F6Li5 | 8.595 | 15 | −78.15141 | 0.033 | 0.0117 |
| VASP | r2scan+rvv10 | 600 | Na1F6Li5 | 8.595 | 64 | −78.15103 | −0.205 | 0.0118 |
| VASP | r2scan+rvv10 (spin) | 500 | Li2N2O6 | 9.478 | 13 | −71.46909 |  | 0.1418 |
| VASP | r2scan+rvv10 | 600 | Li2N2O6 | 9.217 | 10 | −71.52427 | 0.032 | 0.0061 |
| VASP | r2scan+rvv10 | 600 | Li2N2O6 | 9.217 | 32 | −71.52424 | −0.195 | 0.0064 |
